# The study of a defect in HSE06 for S18: KRbNb3TlO9

Its self-consistent runs, the preliminary ones and those for corrections included. Energies and band edges depend on the cutoff and k-points, and different programs and functionals share no zero. A gap that is reported also takes in k-points off these meshes
| Program | Functional | Cutoff (eV) | Cell | Å³/atom | k-points | Energy (eV) | Band edges on its mesh (eV) | Pressure (GPa) | Largest force (eV/Å) |
| --- | --- | --- | --- | --- | --- | --- | --- | --- | --- |
| Our DFT code | r2scan+rvv10 | 500 | Rb2K2Tl2Nb6O18 | 13.345 | 9 | −70180.74567 | 9.4161 11.1959 | −0.204 | 0.0811 |
| Our DFT code | r2scan+rvv10 | 500 | Rb2K2Tl2Nb6O18 | 13.323 | 9 | −70180.74677 | 9.4470 11.2020 | −0.000 | 0.0009 |
| Our DFT code | r2scan+rvv10 | 500 | Rb2K2Tl2Nb6O18 | 13.323 | 33 | −70180.74612 | 9.5667 11.2019 | 0.001 | 0.0020 |
| Our DFT code | r2scan (the frozen core as stored) | 500 | Rb2K2Tl2Nb6O18 | 13.323 | 9 | −70204.93573 | 9.4583 11.2235 | 1.398 | 0.0478 |
| Our DFT code | r2scan (the frozen core as stored) | 500 | Rb2K2Tl2Nb6O18 | 13.323 | 33 | −70204.93510 | 9.5774 11.2235 | 1.399 | 0.0490 |
| Our DFT code | r2scan (the frozen core as stored) | 500 | Rb2K2Tl2Nb6O18 | 13.323 | 33 | −70204.93510 | 9.5774 11.2235 |  |  |
| Our DFT code | hse06 (the frozen core as stored) | 500 | Rb2K2Tl2Nb6O18 | 13.323 | 9 | −70073.53483 | 9.1504 11.4589 |  |  |
| Our DFT code | r2scan (the frozen core as stored) | 500 | Rb2K2Tl2Nb6O18 | 13.323 | 20 | −70204.93510 | 9.5090 11.2235 | 1.399 | 0.0490 |
| VASP | r2scan | 420 | Rb2K2Tl2Nb6O18 | 13.323 | 20 | −476.01652 |  | 4.686 | 0.5649 |
| VASP | r2scan+rvv10 | 420 | Rb2K2Tl2Nb6O18 | 13.323 | 20 | −470.23050 |  | 3.399 | 0.6122 |
| Our DFT code | r2scan | 500 | Rb2K2Tl2Nb6O18 | 13.323 | 9 | −70204.92999 | 9.4610 11.2250 | 1.437 | 0.0449 |
| Our DFT code | r2scan | 500 | Rb2K2Tl2Nb6O18 | 13.323 | 33 | −70204.92936 | 9.5801 11.2249 | 1.438 | 0.0461 |
| Our DFT code | r2scan | 500 | Rb2K2Tl2Nb6O18 | 13.323 | 9 | −70204.92999 | 9.4610 11.2250 |  |  |
| Our DFT code | r2scan | 500 | Rb2K2Tl2Nb6O18 | 13.323 | 16 | −70204.92947 | 9.4758 11.2249 |  |  |

Its other runs
| Program | Run | Functional | Cutoff or basis | Atoms | k-mesh | Charge | Energy (eV) | Levels round the gap (eV) |
| --- | --- | --- | --- | --- | --- | --- | --- | --- |
| VASP | supercell | pbesol | 300 eV | 120 | one point |  | −948.71160 | 1.854 2.029 3.239 3.440 |
| VASP | supercell | pbesol | 300 eV | 120 | one point | -1 | −944.05498 | 1.865 2.042 3.257 3.452 |
| VASP | supercell | pbesol | 300 eV | 120 | one point | -1 | −944.06795 | 1.853 2.021 3.254 3.454 |
| VASP | supercell | pbesol | 300 eV | 120 | one point | -1 | −944.01662 | 1.854 2.038 3.248 3.443 |
| VASP | supercell | pbesol | 300 eV | 120 | one point | +1 | −948.02110 | 1.608 1.774 1.939 3.248 |
| VASP | supercell | pbesol | 300 eV | 120 | one point | +1 | −948.01822 | 1.605 1.771 1.937 3.227 |
| VASP | supercell | pbesol | 300 eV | 120 | one point | +1 | −946.22979 | 1.837 2.016 3.249 3.387 |
| VASP | supercell | pbesol | 300 eV | 120 | one point |  | −946.07714 | 1.788 1.952 3.249 3.455; 1.653 1.823 1.993 3.252 |
| VASP | supercell | pbesol | 300 eV | 120 | one point |  | −943.14971 | 2.026 2.964 3.308 3.446; 1.838 2.028 3.049 3.329 |
| VASP | supercell | pbesol | 300 eV | 120 | one point |  | −946.07262 | 1.788 1.953 3.256 3.457; 1.654 1.823 1.994 3.259 |
| VASP | supercell | r2scan+rvv10 | 420 eV | 120 | one point |  | −1881.34113 | 1.799 1.969 3.465 3.656 |
| VASP | supercell | r2scan+rvv10 | 420 eV | 120 | one point | -1 | −1867.41666 | 1.797 1.959 3.478 3.667 |
| VASP | supercell | r2scan+rvv10 | 420 eV | 120 | one point | +1 | −1869.45118 | 1.776 1.955 3.472 3.603 |
| VASP | supercell distorted for a carrier | pbesol | 300 eV | 120 | one point | -1 | −943.78064 | 1.897 2.329 3.252 3.449 |
| VASP | supercell distorted for a carrier | pbesol | 300 eV | 120 | one point | -1 | −943.80399 | 1.895 2.298 3.237 3.436 |
| VASP | supercell distorted for a carrier | pbesol | 300 eV | 120 | one point | -1 | −943.81835 | 1.895 2.292 3.257 3.449 |
| VASP | supercell distorted for a carrier | r2scan+rvv10 | 420 eV | 120 | one point | -1 | −1867.09096 | 1.829 2.340 3.470 3.658 |
| VASP | supercell | pbesol | 300 eV | 120 | one point | -1 | −944.06927 | 1.853 2.021 3.256 3.457 |
| VASP | supercell | hse06 | 420 eV | 120 | one point | -1 | −1092.34005 | 1.480 1.654 3.669 3.872 |
| VASP | supercell | hse06 | 420 eV | 120 | one point |  | −1096.72863 | 1.482 1.666 3.651 3.856 |
| VASP | supercell | hse06 | 420 eV | 120 | one point |  | −1094.08869 | 1.406 1.610 3.680 3.888; 1.379 1.581 2.097 3.682 |
